# Local structure and the atoms' vibrations: TaVCu18As3PO24, polymorph F1

The nominal charges in TaVCu18As3PO24 are Ta +5, V +5, Cu +1, As +5, P +5 and O -2.

Local structure and the atoms' vibrations of polymorph F1: near contacts, from the learned potential's harmonic phonons
Polymorph F1 is an ensemble of orderings, and the values are those of ordering F1-7 (P1, 48 atoms) alone. It stands for 47% of the weight at 300 K, which is its own and that of any other orderings that weren't calculated and are assigned to it. It is periodic, so disorder among the sites isn't included.
| Pair | Contacts in the primitive cell | Mean length (Å) | Static variance (Å²) | Thermal σ² at 20 K (Å²) | At 300 K | Range of lengths (Å) | Range of σ² at 300 K |
| --- | --- | --- | --- | --- | --- | --- | --- |
| P–O | 4 | 1.540 | 0.0005 | 0.0016 | 0.0016 | 1.509 to 1.570 | 0.0015 to 0.0018 |
| V–O | 4 | 1.734 | 0.0013 | 0.0018 | 0.0020 | 1.680 to 1.772 | 0.0018 to 0.0022 |
| Cu–O | 36 | 1.889 | 0.0017 | 0.0026 | 0.0038 | 1.811 to 1.971 | 0.0026 to 0.0056 |
| As–O | 12 | 1.687 | 0.0004 | 0.0016 | 0.0017 | 1.655 to 1.715 | 0.0015 to 0.0018 |
| Ta–O | 4 | 1.858 | 0.0007 | 0.0015 | 0.0017 | 1.824 to 1.892 | 0.0016 to 0.0019 |

The atoms' vibrations in ordering F1-7, where β is the reduced partition function ratio for a nominal isotope one unit heavier than the element's mean mass
| Element | Kinetic energy at 300 K (meV) | Mean force constant (N/m) | 1000 ln β per mass unit at 300 K | At 600 K |
| --- | --- | --- | --- | --- |
| O | 57.86 | 290 | 43.42 | 12.33 |
| P | 69.58 | 986 | 37.26 | 11.17 |
| V | 53.25 | 692 | 10.78 | 3.04 |
| Cu | 41.29 | 136 | 1.50 | 0.40 |
| As | 50.07 | 791 | 5.75 | 1.62 |
| Ta | 43.29 | 743 | 0.96 | 0.26 |

Limits and warnings
The motion is harmonic, so the peaks are symmetric. These values have no error bar of their own.
For these phonons DFT's structure of ordering F1-7 was relaxed afresh in the learned potential, which changed it by 5.6% in volume and up to 0.64 Å in an atom's place. The phonons are those of the result, which can differ from the search's structure too.
For these phonons DFT's structure of ordering F1-1 was relaxed afresh in the learned potential, which changed it by 5.7% in volume and up to 0.74 Å in an atom's place. The phonons are those of the result, which can differ from the search's structure too.
For these phonons DFT's structure of ordering F1-11 was relaxed afresh in the learned potential, which changed it by 5.2% in volume and up to 0.61 Å in an atom's place. The phonons are those of the result, which can differ from the search's structure too.
With the force constants interpolated between the supercell's own wave vectors, ordering F1-11 has imaginary modes down to 0.32i THz, which are left out of any sum that meets them. At q = (−2/11, 2/11, −1/11) in the conventional cell's reciprocal axes, interpolation gives 0.32i THz, and a supercell that holds that wave vector gives 0.40 THz. So that mode is an artefact of the interpolation. False softness tends to overstate the atoms' thermal motion, and makes other values that hang on the lowest modes less sure.
For Cu in ordering F1-7 48% of the rms force isn't harmonic at 600 K, so that element's motion is rough from there.
For Cu in ordering F1-1 47% of the rms force isn't harmonic at 600 K, so that element's motion is rough from there.
For Cu in ordering F1-11 48% of the rms force isn't harmonic at 600 K, so that element's motion is rough from there.
No separate long-range electric term is added to the phonons, so the splitting of longitudinal from transverse optical modes is missing at Γ and rough near it.

Wall time and hardware
The phonons, the pair distributions and the neutron spectra together, in the learned potential, for ordering F1-7 (48 atoms in the cell): 96 s on one H100 and 20 CPU cores, both shared with up to five other calculations.
The phonons, the pair distributions and the neutron spectra together, in the learned potential, for ordering F1-1 (48 atoms in the cell): 112 s on one H100 and 20 CPU cores, both shared with up to five other calculations.
The phonons, the pair distributions and the neutron spectra together, in the learned potential, for ordering F1-11 (48 atoms in the cell): 105 s on one H100 and 20 CPU cores, both shared with up to five other calculations.
